# Phonons of FrMn4Cl9 in DFT: FrMnCl3

Calculated with VASP (r²SCAN+rVV10) and phonopy.

## The displacements

| Run | Atom | Displacement (Å) | Energy above the undisplaced cell (meV) | Restoring force over displacement (eV/Å²) | Electronic steps |
| --- | --- | --- | --- | --- | --- |
| 1 | Fr 1 | 0.0000 0.0150 0.0133 | 0.34 | 1.522 | 24 |
| 2 | Mn 5 | 0.0000 0.0000 0.0200 | 1.25 | 6.269 | 23 |
| 3 | Mn 5 | 0.0000 0.0200 0.0000 | 1.35 | 4.491 | 24 |
| 4 | Mn 5 | −0.0200 0.0000 0.0000 | 0.84 | 5.344 | 24 |
| 5 | Cl 21 | 0.0000 0.0000 0.0200 | 1.15 | 5.419 | 24 |
| 6 | Cl 21 | 0.0000 0.0200 0.0000 | 1.20 | 4.307 | 24 |
| 7 | Cl 21 | −0.0200 0.0000 0.0000 | 0.39 | 2.475 | 24 |
| 8 | Cl 23 | 0.0000 0.0000 0.0200 | 0.56 | 4.128 | 23 |
| 9 | Cl 23 | 0.0000 0.0200 0.0000 | 0.93 | 4.496 | 24 |
| 10 | Cl 23 | −0.0200 0.0000 0.0000 | 0.43 | 4.636 | 24 |
| 11 | Cl 27 | 0.0000 0.0150 0.0133 | 0.59 | 2.803 | 24 |
| 12 | Fr 1 | 0.0000 −0.0150 −0.0133 | 0.34 | 1.512 | 24 |
| 13 | Mn 5 | 0.0000 0.0000 −0.0200 | 1.26 | 6.085 | 24 |
| 14 | Mn 5 | 0.0000 −0.0200 0.0000 | 0.74 | 5.625 | 24 |
| 15 | Mn 5 | 0.0200 0.0000 0.0000 | 1.26 | 5.278 | 25 |
| 16 | Cl 21 | 0.0000 0.0000 −0.0200 | 1.17 | 5.798 | 24 |
| 17 | Cl 21 | 0.0000 −0.0200 0.0000 | 0.64 | 4.532 | 24 |
| 18 | Cl 21 | 0.0200 0.0000 0.0000 | 0.67 | 2.481 | 22 |
| 19 | Cl 23 | 0.0000 0.0000 −0.0200 | 1.12 | 3.889 | 25 |
| 20 | Cl 23 | 0.0000 −0.0200 0.0000 | 0.98 | 4.688 | 24 |
| 21 | Cl 23 | 0.0200 0.0000 0.0000 | 1.46 | 4.436 | 24 |
| 22 | Cl 27 | 0.0000 −0.0150 −0.0133 | 0.59 | 2.800 | 24 |

## The run that the report quotes

```
DAV:  17    -0.810648394931E+03    0.62084E-03   -0.52568E-04  2688   0.135E-01    0.774E-02
DAV:  18    -0.810648237976E+03    0.15695E-03   -0.13109E-04  2688   0.700E-02    0.393E-02
DAV:  19    -0.810648109629E+03    0.12835E-03   -0.31092E-05  1928   0.354E-02    0.239E-02
DAV:  20    -0.810648108012E+03    0.16168E-05   -0.23789E-05  1968   0.371E-02    0.128E-02
DAV:  21    -0.810648133043E+03   -0.25030E-04   -0.26635E-06  1200   0.197E-02    0.508E-03
DAV:  22    -0.810648143367E+03   -0.10324E-04   -0.16884E-06  1088   0.125E-02    0.203E-03
DAV:  23    -0.810648144947E+03   -0.15801E-05   -0.12505E-06  1064   0.142E-02
   1 F= -.81064814E+03 E0= -.81064814E+03  d E =-.628089E-12  mag=    80.0001
```

```
  FREE ENERGIE OF THE ION-ELECTRON SYSTEM (eV)
  ---------------------------------------------------
  free  energy   TOTEN  =      -810.64814495 eV

  energy  without entropy=     -810.64814495  energy(sigma->0) =     -810.64814495
 POSITION                                       TOTAL-FORCE (eV/Angst)
 -----------------------------------------------------------------------------------
     -9.29107     10.38979      2.49952        -0.006027     -0.012737      0.001149
     -3.49389      4.59261      7.64724        -0.004094     -0.012266     -0.004929
     -8.20648      6.91423      2.62890        -0.023249      0.001215      0.014055
     -2.40930      1.11705      7.77663        -0.024576      0.000356      0.009752
     -6.91422      9.18507      5.20276        -0.001015     -0.023621      0.013192
     -1.11704      3.38788      0.05504         0.002298     -0.033677      0.043092
      0.00000      0.00000      0.00000         0.001192     -0.003872     -0.000184
     -5.79718      5.79718      5.14772         0.001270     -0.000713      0.000098
    -10.47732      8.20647      0.05504         0.001306      0.022847      0.013542
     -4.68014      2.40929      5.20277         0.004612      0.024421      0.012571
     -8.20647      1.11704     10.24040        -0.022736      0.000743     -0.013714
     -2.40929      6.91422      5.09268        -0.022123     -0.001900     -0.012180
     -7.00176      3.49389      2.64821        -0.011909      0.006005      0.000516
     -1.20458      9.29107      7.79593        -0.012605      0.006022     -0.001443
     -8.10048      7.00176      7.64724         0.006211      0.012302     -0.000175
     -2.30330      1.20458      2.49951         0.007005      0.013952      0.008469
     -8.10047      1.20457      5.22207         0.006715      0.012634     -0.000609
     -2.30329      7.00176      0.07434         0.005860      0.013451      0.000164
     -9.18507      4.68013      5.09268         0.022711     -0.001348     -0.012695
     -3.38788     10.47732     10.24041         0.023209     -0.001873     -0.013891
     -1.20457      3.49388      5.07338        -0.002565      0.003018      0.071791
     -7.00176      9.29106     10.22110        -0.012111      0.005867      0.000030
    -10.38979      2.30330      7.79593         0.014111     -0.007088     -0.004558
     -4.59261      8.10048      2.64821         0.012756     -0.006298      0.000269
     -4.59260      2.30330     10.22110         0.009817     -0.006095     -0.001354
    -10.38978      8.10048      5.07338         0.012498     -0.005778      0.000991
     -9.29107      4.59260      0.07435        -0.003516     -0.011039      0.000539
     -3.49389     10.38978      5.22207        -0.006085     -0.012904     -0.000574
    -10.47733      2.40930      2.51882         0.000394      0.024582     -0.006833
     -4.68015      8.20648      7.66655         0.001316      0.023233     -0.013879
     -9.18507     10.47732      7.77663         0.023841     -0.001468      0.012650
     -3.38789      4.68014      2.62891         0.025037     -0.003140      0.020312
     -6.91422      3.38789      7.66654        -0.000635     -0.023312     -0.014265
     -1.11704      9.18507      2.51882        -0.001402     -0.023842     -0.012602
      0.00000      5.79718      2.57386        -0.000657     -0.000312      0.001898
     -5.79718      0.00000      7.72159         0.000115     -0.000047     -0.000396
     -1.20669      3.40864      2.64855        -0.003514     -0.029409     -0.124103
     -7.00387      9.20583      7.77627        -0.009387     -0.017063      0.002039
     -2.38853      7.00388      2.51917        -0.016663      0.009730     -0.005116
     -8.18571      1.20670      7.66690        -0.018470      0.009141     -0.000499
     -2.38854      1.20670      0.05468        -0.007109      0.026213      0.005298
     -8.18572      7.00388      5.20241        -0.017870      0.010187      0.001419
    -10.38767      2.38854     10.24076        -0.007972      0.024339      0.001683
     -4.59049      8.18572      5.09304         0.007756      0.018994     -0.001300
     -7.00388      3.40865      5.09303        -0.010445     -0.017840     -0.001713
     -1.20670      9.20583     10.24076        -0.009087     -0.016382     -0.001201
    -10.38767      8.18571      2.62855         0.008937      0.017798      0.000976
     -4.59049      2.38853      7.77628         0.008944      0.015675      0.005708
     -9.20583      4.59048      2.51918         0.016605     -0.010282     -0.005203
     -3.40864     10.38766      7.66690         0.017998     -0.008500     -0.000321
     -3.40865      4.59049      5.20241        -0.005054      0.002343      0.005313
     -9.20583     10.38767      0.05469         0.016137     -0.007853      0.001360
     -5.79718      0.00000      2.57386         0.000266      0.000119     -0.000895
      0.00000      5.79718      7.72159         0.000489      0.000386      0.005074
     -5.79718      5.79718      0.00000        -0.000020     -0.000332      0.000101
      0.00000      0.00000      5.14772         0.001492     -0.004586      0.000580
 -----------------------------------------------------------------------------------
    total drift:                               -0.001013      0.000559      0.001381
```

## Frequencies at the wave vectors that the supercell holds, in THz

(0.500, 0.500, 0.500): 1.08 1.08 1.14 1.14 1.17 1.17 1.56 1.56 1.61 1.61 2.06 2.06 2.08 2.08 2.15 2.15 2.46 2.46 2.48 2.48 2.70 2.70 2.94 2.94 3.07 3.07 3.08 3.08 3.33 3.33 3.36 3.36 3.64 3.64 3.92 3.92 3.92 3.92 4.10 4.10 4.19 4.19 4.66 4.66 4.68 4.68 5.10 5.10 5.22 5.22 5.24 5.24 5.75 5.75 6.06 6.06 6.08 6.08 6.22 6.22 6.36 6.36 6.77 6.77 6.82 6.82 6.96 6.96 7.12 7.12 7.29 7.29 7.38 7.38 7.47 7.47 7.51 7.51 7.85 7.85 7.98 7.98 8.02 8.02

Further known sources of error: the phonons' missing dipole–dipole term.
